# Thermal expansion and heat capacity: AgB3PbF12, polymorph S13

The nominal charges in AgB3PbF12 are Ag +1, B +3, Pb +2 and F -1.

Thermal expansion and heat capacity of polymorph S13, from harmonic phonons in the learned potential
| At 300 K | Value | Error bar | The bar covers |
| --- | --- | --- | --- |
| Volume expansion, first order (10⁻⁶/K) | 97.8 | ±270.2 | supercell, mesh and strain; the two theories |
| Grüneisen parameter, αBV/Cv | 0.95 | ±2.62 | supercell, mesh and strain; the two theories |
| Cp (J/(K mol of atoms)) | 18.23 | ±3.26 | supercell, mesh and strain; the expansion's bar |
| Vibrational entropy (J/(K mol of atoms)) | 26.25 | ±0.01 | supercell, mesh and strain |
| Static bulk modulus (GPa) | 21.9 | ±0.1 | supercell, mesh and strain |
| Cp (J/(g K)) | 0.539 | ±0.096 | supercell, mesh and strain; the expansion's bar |
| Debye temperature of the hot limit, from the mean square frequency (K) | 1042 | not calculated | nothing |

Linear expansion of S13 at 300 K, to first order (10⁻⁶/K)
| Run | Along a | Along b | Along c | Least principal value | Middle | Greatest |
| --- | --- | --- | --- | --- | --- | --- |
| Main | 42.9 | 18.9 | 40.7 | 7.9 | 28.4 | 61.4 |
| Repeated with other settings | 47.0 | 2.2 | 39.8 | −10.8 | 30.3 | 62.8 |

Against temperature
| T (K) | Volume expansion, first order (10⁻⁶/K) | Volume expansion, quasi-harmonic over volume (10⁻⁶/K) | Cp, first order (J/(g K)) | Bulk modulus, quasi-harmonic over volume (GPa) |
| --- | --- | --- | --- | --- |
| 100 | 81.5 | 145.5 | 0.316 | 16.0 |
| 200 | 93.9 | none | 0.446 | none |
| 300 | 97.8 | none | 0.539 | none |
| 400 | 99.7 | none | 0.605 | none |

Sources of the error bar on the first-order volume expansion of S13, added in quadrature
| Source | Arithmetic | Change (10⁻⁶/K) |
| --- | --- | --- |
| supercell, mesh and strain | 82.37 − 97.76 | −15.39 |
| the two theories | (224.79 − 89.90) × 300/150 | 269.78 |

Limits and warnings
No bar covers anharmonicity beyond the quasi-harmonic level or the functional's error.
Even at 100 K the two routes give 81.5 and 145.5 × 10⁻⁶/K for S13, so their difference may be partly numerical.
With the force constants interpolated between the supercell's own wave vectors, S13 has imaginary modes down to 0.27i THz, which are left out of any sum that meets them. At q = (−1/13, −1/13, −1/13) in the conventional cell's reciprocal axes, interpolation gives 0.27i THz, and a supercell that holds that wave vector gives 0.25 THz. So that mode is an artefact of the interpolation.
In S13 57% of the rms force at 300 K isn't harmonic, so its values at that temperature and above are rough.
For Ag in S13 50% of the rms force isn't harmonic at 100 K, so that element's motion is rough from there.
No separate long-range electric term is added to the phonons, so the splitting of longitudinal from transverse optical modes is missing at Γ and rough near it.
Values above room temperature assume that the phase survives.

Wall time and hardware
The relaxation and the phonons at rest, under strain and at each volume, with their tests, in the learned potential, for S13 (34 atoms in the cell): 115 s on one H100 and 20 CPU cores, both shared with up to five other calculations.
